# A search for the whole electrode reaction for S1: LiGaPdI4

Its self-consistent runs, the preliminary ones and those for corrections included. Energies and band edges depend on the cutoff and k-points, and different programs and functionals share no zero
| Program | Functional | Cutoff (eV) | Cell | Å³/atom | k-points | Energy (eV) | Pressure (GPa) | Largest force (eV/Å) |
| --- | --- | --- | --- | --- | --- | --- | --- | --- |
| VASP | r2scan+rvv10 (spin) | 500 | Ga4Pd8 | 14.585 | 12 | −220.20502 |  | 0.1145 |
| VASP | r2scan+rvv10 | 600 | Ga4Pd8 | 14.441 | 16 | −220.30034 | 0.067 | 0.0079 |
| VASP | r2scan+rvv10 (spin) | 500 | Ga4Pd8 | 14.441 | 36 | −220.22073 |  | 0.0338 |
| VASP | r2scan+rvv10 | 500 | Ga4Pd8 | 14.441 | 36 | −220.22073 |  | 0.0338 |
| VASP | r2scan+rvv10 | 600 | Ga4Pd8 | 14.441 | 60 | −220.30290 | −0.013 | 0.0335 |
| VASP | r2scan+rvv10 (spin) | 500 | Li1I1 | 26.575 | 10 | −31.13830 |  | 0.0000 |
| VASP | r2scan+rvv10 | 600 | Li1I1 | 26.802 | 8 | −31.13117 | −0.007 | 0.0000 |
| VASP | r2scan+rvv10 | 600 | Li1I1 | 26.802 | 20 | −31.14551 | −0.154 | 0.0000 |
| VASP | r2scan+rvv10 (spin) | 500 | Li4Ga4I16 | 39.202 | 5 | −469.68054 |  | 0.0755 |
| VASP | r2scan+rvv10 | 600 | Li4Ga4I16 | 36.425 | 3 | −469.87655 | −0.031 | 0.0133 |
| VASP | r2scan+rvv10 | 600 | Li4Ga4I16 | 36.425 | 11 | −469.93204 | −0.075 | 0.0184 |
| VASP | r2scan+rvv10 (spin) | 500 | Li2Ga1Pd1 | 13.799 | 10 | −42.23153 |  | 0.0000 |
| VASP | r2scan+rvv10 | 600 | Li2Ga1Pd1 | 13.677 | 10 | −42.25036 | 0.001 | 0.0000 |
| VASP | r2scan+rvv10 | 600 | Li2Ga1Pd1 | 13.677 | 73 | −42.26953 | 0.119 | 0.0000 |
